# A search for the whole electrode reaction for F1-1: Al5Bi2Cl21

Its self-consistent runs, the preliminary ones and those for corrections included. Energies and band edges depend on the cutoff and k-points, and different programs and functionals share no zero
| Program | Functional | Cutoff (eV) | Cell | Å³/atom | k-points | Energy (eV) | Pressure (GPa) | Largest force (eV/Å) |
| --- | --- | --- | --- | --- | --- | --- | --- | --- |
| VASP | r2scan+rvv10 (spin) | 500 | Al2Cl6 | 23.425 | 10 | −62.46462 |  | 0.0332 |
| VASP | r2scan+rvv10 | 600 | Al2Cl6 | 21.958 | 10 | −62.51105 | 0.024 | 0.0033 |
| VASP | r2scan+rvv10 | 600 | Al2Cl6 | 21.958 | 39 | −62.51158 | 0.114 | 0.0037 |
| VASP | r2scan+rvv10 (spin) | 500 | Bi4Cl12 | 27.459 | 6 | −319.45058 |  | 0.0131 |
| VASP | r2scan+rvv10 | 600 | Bi4Cl12 | 25.973 | 5 | −319.55490 | 0.029 | 0.0068 |
| VASP | r2scan+rvv10 | 600 | Bi4Cl12 | 25.973 | 16 | −319.56049 | 0.105 | 0.0097 |
| VASP | r2scan+rvv10 (spin) | 500 | Li3Al2 | 16.378 | 13 | −26.30710 |  | 0.3037 |
| VASP | r2scan+rvv10 | 600 | Li3Al2 | 16.043 | 16 | −26.46804 | −0.002 | 0.0063 |
| VASP | r2scan+rvv10 | 600 | Li3Al2 | 16.043 | 72 | −26.45002 | 0.024 | 0.0553 |
| VASP | r2scan+rvv10 (spin) | 500 | Li3Bi1 | 18.722 | 8 | −72.46453 |  | 0.0000 |
| VASP | r2scan+rvv10 | 600 | Li3Bi1 | 18.635 | 8 | −72.48126 | −0.002 | 0.0000 |
| VASP | r2scan+rvv10 | 600 | Li3Bi1 | 18.635 | 20 | −72.55106 | −0.133 | 0.0000 |
| VASP | r2scan+rvv10 (spin) | 500 | Li1Cl1 | 16.998 | 10 | −14.03082 |  | 0.0000 |
| VASP | r2scan+rvv10 | 600 | Li1Cl1 | 16.451 | 10 | −14.03993 | −0.006 | 0.0000 |
| VASP | r2scan+rvv10 | 600 | Li1Cl1 | 16.451 | 35 | −14.04104 | 0.012 | 0.0000 |
